# A search for the first reaction for F1-34: BaSrMo3PbO9

Its self-consistent runs, the preliminary ones and those for corrections included. Energies and band edges depend on the cutoff and k-points, and different programs and functionals share no zero
| Program | Functional | Cutoff (eV) | Cell | Å³/atom | k-points | Energy (eV) | Pressure (GPa) | Largest force (eV/Å) |
| --- | --- | --- | --- | --- | --- | --- | --- | --- |
| VASP | r2scan+rvv10 (spin) | 500 | Ba2Mo2O8 | 16.756 | 8 | −187.63380 |  | 0.0390 |
| VASP | r2scan+rvv10 | 600 | Ba2Mo2O8 | 16.477 | 5 | −187.66086 | −0.050 | 0.0133 |
| VASP | r2scan+rvv10 | 600 | Ba2Mo2O8 | 16.477 | 24 | −187.66140 | −0.041 | 0.0127 |
| VASP | r2scan+rvv10 (spin) | 500 | Sr4Mo20O32 | 11.743 | 6 | −919.89858 |  | 0.4016 |
| VASP | r2scan+rvv10 | 600 | Sr4Mo20O32 | 11.549 | 6 | −920.15971 | 0.028 | 0.0379 |
| VASP | r2scan+rvv10 | 600 | Sr4Mo20O32 | 11.549 | 22 | −920.16149 | 0.002 | 0.0405 |
| VASP | r2scan+rvv10 (spin) | 500 | Sr4Mo20O32 | 11.549 | 9 | −920.11505 |  | 0.0566 |
| VASP | r2scan+rvv10 | 500 | Sr4Mo20O32 | 11.549 | 9 | −920.11506 |  | 0.0590 |
| VASP | r2scan+rvv10 | 600 | Sr4Mo20O32 | 11.549 | 14 | −920.16128 | 0.003 | 0.0406 |
| VASP | r2scan+rvv10 (spin) | 500 | Sr2Mo2O8 | 14.609 | 14 | −172.21588 |  | 0.2178 |
| VASP | r2scan+rvv10 | 600 | Sr2Mo2O8 | 14.387 | 8 | −172.25520 | 0.133 | 0.0395 |
| VASP | r2scan+rvv10 | 600 | Sr2Mo2O8 | 14.387 | 44 | −172.25638 | 0.126 | 0.0397 |
| VASP | r2scan+rvv10 (spin) | 500 | Sr4Ti3O10 | 12.629 | 6 | −239.85817 |  | 0.1209 |
| VASP | r2scan+rvv10 | 600 | Sr4Ti3O10 | 12.515 | 6 | −239.90950 | 0.062 | 0.0110 |
| VASP | r2scan+rvv10 | 600 | Sr4Ti3O10 | 12.515 | 21 | −239.91452 | 0.030 | 0.0131 |
| VASP | r2scan+rvv10 (spin) | 500 | Sr3Ti6O15 | 12.207 | 9 | −317.57093 |  | 0.1119 |
| VASP | r2scan+rvv10 | 600 | Sr3Ti6O15 | 12.087 | 6 | −317.65984 | 0.054 | 0.0225 |
| VASP | r2scan+rvv10 | 600 | Sr3Ti6O15 | 12.087 | 29 | −317.66149 | 0.049 | 0.0236 |
| VASP | r2scan+rvv10 (spin) | 500 | Sr2Ti2O6 | 11.924 | 12 | −138.81966 |  | 0.0113 |
| VASP | r2scan+rvv10 | 600 | Sr2Ti2O6 | 11.824 | 6 | −138.82497 | 0.016 | 0.0024 |
| VASP | r2scan+rvv10 | 600 | Sr2Ti2O6 | 11.824 | 27 | −138.84486 | −0.047 | 0.0079 |
| VASP | r2scan+rvv10 (spin) | 500 | Sr1Ti1O3 | 11.953 | 10 | −69.40312 |  | 0.0000 |
| VASP | r2scan+rvv10 | 600 | Sr1Ti1O3 | 11.838 | 8 | −69.41025 | 0.042 | 0.0000 |
| VASP | r2scan+rvv10 | 600 | Sr1Ti1O3 | 11.838 | 28 | −69.42068 | −0.004 | 0.0000 |
| VASP | r2scan+rvv10 (spin) | 500 | Sr4Ti4O12 | 11.917 | 10 | −277.63414 |  | 0.0083 |
| VASP | r2scan+rvv10 | 600 | Sr4Ti4O12 | 11.824 | 8 | −277.65443 | 0.029 | 0.0086 |
| VASP | r2scan+rvv10 | 600 | Sr4Ti4O12 | 11.824 | 26 | −277.68853 | −0.005 | 0.0086 |
| VASP | r2scan+rvv10 (spin) | 500 | Ba1Sr7Ti8O24 | 12.015 | 4 | −562.77573 |  | 0.0576 |
| VASP | r2scan+rvv10 | 600 | Ba1Sr7Ti8O24 | 11.938 | 4 | −562.75933 | 0.036 | 0.0014 |
| VASP | r2scan+rvv10 | 600 | Ba1Sr7Ti8O24 | 11.938 | 8 | −562.88927 | −0.012 | 0.0017 |
| VASP | r2scan+rvv10 (spin) | 500 | Ba1Sr4Ti5O15 | 12.083 | 6 | −354.57103 |  | 0.0475 |
| VASP | r2scan+rvv10 | 600 | Ba1Sr4Ti5O15 | 11.997 | 6 | −354.59564 | 0.036 | 0.0029 |
| VASP | r2scan+rvv10 | 600 | Ba1Sr4Ti5O15 | 11.997 | 15 | −354.65479 | 0.015 | 0.0066 |
| VASP | r2scan+rvv10 (spin) | 500 | Ba3Sr1Mo4O16 | 16.220 | 10 | −367.44227 |  | 0.1132 |
| VASP | r2scan+rvv10 | 600 | Ba3Sr1Mo4O16 | 15.952 | 7 | −367.50173 | −0.049 | 0.0254 |
| VASP | r2scan+rvv10 | 600 | Ba3Sr1Mo4O16 | 15.952 | 36 | −367.50181 | −0.061 | 0.0257 |
| VASP | r2scan+rvv10 (spin) | 500 | Ba1Sr3Ti4O12 | 12.124 | 9 | −285.17349 |  | 0.0718 |
| VASP | r2scan+rvv10 | 600 | Ba1Sr3Ti4O12 | 12.039 | 6 | −285.17183 | 0.025 | 0.0026 |
| VASP | r2scan+rvv10 | 600 | Ba1Sr3Ti4O12 | 12.039 | 20 | −285.23699 | −0.013 | 0.0050 |
